# Local structure and the atoms' vibrations: LiInAgAuI6, polymorph F2

The nominal charges in LiInAgAuI6 are Li +1, In +3, Ag +1, Au +1 and I -1.

Local structure and the atoms' vibrations of polymorph F2: near contacts, from the learned potential's harmonic phonons
Polymorph F2 is an ensemble of orderings, and the values are those of ordering F2-6 (P1, 40 atoms) alone. It stands for 87% of the weight at 300 K, which is its own and that of any other orderings that weren't calculated and are assigned to it. It is periodic, so disorder among the sites isn't included.
| Pair | Contacts in the primitive cell | Mean length (Å) | Static variance (Å²) | Thermal σ² at 20 K (Å²) | At 300 K | Range of lengths (Å) | Range of σ² at 300 K |
| --- | --- | --- | --- | --- | --- | --- | --- |
| Li–Ag | 2 | 3.357 | 0.0010 | 0.0131 | 0.0571 | 3.326 to 3.388 | 0.0558 to 0.0583 |
| Li–I | 16 | 2.753 | 0.0004 | 0.0094 | 0.0185 | 2.731 to 2.775 | 0.0169 to 0.0202 |
| Ag–Ag | 1 | 3.085 | 0.0000 | 0.0063 | 0.0550 | 3.085 to 3.085 | 0.0550 to 0.0550 |
| Ag–I | 16 | 2.849 | 0.0013 | 0.0030 | 0.0146 | 2.779 to 2.883 | 0.0099 to 0.0193 |
| Ag–Au from 3.10 Å | 4 | 3.161 | 0.0034 | 0.0109 | 0.1283 | 3.099 to 3.250 | 0.0693 to 0.2190 |
| Ag–Au from 3.64 Å | 4 | 3.728 | 0.0042 | 0.0086 | 0.0952 | 3.638 to 3.821 | 0.0814 to 0.1051 |
| In–I | 16 | 2.721 | 0.0000 | 0.0016 | 0.0040 | 2.715 to 2.730 | 0.0039 to 0.0041 |
| Au–I | 8 | 2.561 | 0.0000 | 0.0012 | 0.0030 | 2.557 to 2.571 | 0.0029 to 0.0031 |

The atoms' vibrations in ordering F2-6, where β is the reduced partition function ratio for a nominal isotope one unit heavier than the element's mean mass
| Element | Kinetic energy at 300 K (meV) | Mean force constant (N/m) | 1000 ln β per mass unit at 300 K | At 600 K |
| --- | --- | --- | --- | --- |
| Li | 44.41 | 32 | 27.42 | 7.02 |
| Ag | 39.23 | 39 | 0.16 | 0.04 |
| In | 40.34 | 144 | 0.52 | 0.13 |
| I | 39.46 | 69 | 0.21 | 0.05 |
| Au | 39.40 | 99 | 0.12 | 0.03 |

Limits and warnings
The motion is harmonic, so the peaks are symmetric. These values have no error bar of their own. In a shaken cell the potential's harmonic forces are 1.00 times r²SCAN+rVV10's, and σ² goes as the inverse square root of that ratio when cold and as its inverse when hot.
With the force constants interpolated between the supercell's own wave vectors, ordering F2-6 has imaginary modes down to 0.12i THz, which are left out of any sum that meets them. At q = (1/2, 1/2, 0) in the conventional cell's reciprocal axes, interpolation gives 0.11i THz, and a supercell that holds that wave vector gives 0.32 THz. So that mode is an artefact of the interpolation.
In ordering F2-6 65% of the rms force at 300 K isn't harmonic, so its values at that temperature and above are rough.
For Ag in ordering F2-6 53% of the rms force isn't harmonic at 100 K, so that element's motion is rough from there.
In ordering F2-1 44% of the rms force at 300 K isn't harmonic, so its values at that temperature and above are rough.
No separate long-range electric term is added to the phonons, so the splitting of longitudinal from transverse optical modes is missing at Γ and rough near it.
Neutrons are strongly absorbed by natural In, and that absorption is left out.

Wall time and hardware
The phonons, the pair distributions and the neutron spectra together, in the learned potential, for ordering F2-6 (40 atoms in the cell): 20 s on one H100 and 20 CPU cores, both shared with up to five other calculations.
The phonons, the pair distributions and the neutron spectra together, in the learned potential, for ordering F2-1 (20 atoms in the cell): 10 s on one H100 and 20 CPU cores, both shared with up to five other calculations.
